# Local structure and the atoms' vibrations: MnSn4HN3, polymorph S1686

The nominal charges in MnSn4HN3 are Mn +2, Sn +2, H -1 and N -3.

Local structure and the atoms' vibrations of polymorph S1686: near contacts, from the learned potential's harmonic phonons
| Pair | Contacts in the primitive cell | Mean length (Å) | Static variance (Å²) | Thermal σ² at 20 K (Å²) | At 300 K | Range of lengths (Å) | Range of σ² at 300 K |
| --- | --- | --- | --- | --- | --- | --- | --- |
| H–N | 2 | 1.020 | 0.0000 | 0.0052 | 0.0052 | 1.019 to 1.021 | 0.0052 to 0.0052 |
| N–N | 1 | 1.099 | 0.0000 | 0.0010 | 0.0010 | 1.099 to 1.099 | 0.0010 to 0.0010 |
| Mn–N | 6 | 1.998 | 0.0000 | 0.0039 | 0.0059 | 1.988 to 2.008 | 0.0056 to 0.0062 |
| Sn–N | 8 | 2.173 | 0.0003 | 0.0031 | 0.0043 | 2.140 to 2.187 | 0.0042 to 0.0044 |

The atoms' vibrations in S1686, where β is the reduced partition function ratio for a nominal isotope one unit heavier than the element's mean mass
| Element | Kinetic energy at 300 K (meV) | Mean force constant (N/m) | 1000 ln β per mass unit at 300 K | At 600 K |
| --- | --- | --- | --- | --- |
| H | 150.05 | 244 | 2143.43 | 860.56 |
| N | 59.79 | 436 | 54.17 | 18.71 |
| Mn | 41.68 | 132 | 2.01 | 0.52 |
| Sn | 39.73 | 93 | 0.31 | 0.08 |

Limits and warnings
The motion is harmonic, so the peaks are symmetric. These values have no error bar of their own.
For these phonons DFT's structure of S1686 was relaxed afresh in the learned potential, which changed it by 1.5% in volume and up to 0.45 Å in an atom's place. The phonons are those of the result, which can differ from the search's structure too.
With the force constants interpolated between the supercell's own wave vectors, S1686 has imaginary modes down to 0.37i THz, which are left out of any sum that meets them. At q = (1/2, 1/2, 0) in the conventional cell's reciprocal axes, interpolation gives 0.37i THz, and a supercell that holds that wave vector gives 0.36i THz. So the structure may distort when cold, and values that hang on the lowest modes are unsure.
The potential has no spins, so magnetic order, its heat capacity and its coupling to the lattice are left out.
In S1686 85% of the rms force at 100 K isn't harmonic, so its values at that temperature and above are rough.
No separate long-range electric term is added to the phonons, so the splitting of longitudinal from transverse optical modes is missing at Γ and rough near it.
Hydrogen's ln β is rough, since it is first order in a mass that doubles.

Wall time and hardware
The phonons, the pair distributions and the neutron spectra together, in the learned potential, for S1686 (18 atoms in the cell): 20 s on one H100 and 20 CPU cores, both shared with up to five other calculations.
